# More states and competing phases in DFT: RbXeF3

DFT here is VASP in r²SCAN+rVV10.

Xe, as DFT relaxed it:
Fm-3m; a 6.132, b 6.132, c 6.132, α 90.0, β 90.0, γ 90.0
Xe 4a 0.000 0.000 0.000
Xe has 12 neighbours at 4.34 Å.

The relaxation of Xe on the coarser k-mesh, printed by the script:
step  energy/eV  volume/Å³  force/(eV/Å)  pressure/GPa  cycles
   1  -23.40695     68.429             0        -0.374       8
   2  -23.41008     67.069             0        -0.356      10
   3  -23.42005     54.185             0          0.32       9
   4  -23.42239     59.394             0        -0.106      10
   5  -23.42321     58.222             0        -0.038      10
   6   -23.4232      56.96             0         0.053      10
   7  -23.42334     57.633             0         0.003      11

VASP's OSZICAR for Xe, on the final 9×9×9 k-mesh:
       N       E                     dE             d eps       ncg     rms          rms(c)
DAV:   1    -0.234237552394E+02   -0.23424E+02   -0.12434E-01  4080   0.118E+00    0.429E-01
DAV:   2    -0.234233705866E+02    0.38465E-03   -0.31033E-03  5272   0.168E-01    0.270E-01
DAV:   3    -0.234233450637E+02    0.25523E-04   -0.10988E-03  5536   0.832E-02    0.234E-02
DAV:   4    -0.234233386239E+02    0.64398E-05   -0.79077E-05  4736   0.243E-02    0.308E-02
DAV:   5    -0.234233411060E+02   -0.24820E-05   -0.71716E-06  5096   0.958E-03    0.337E-03
DAV:   6    -0.234233408426E+02    0.26338E-06   -0.99732E-08  4840   0.121E-03
   1 F= -.23423341E+02 E0= -.23423341E+02  d E =-.183393E-10

Rb2XeF8, as DFT relaxed it:
P21/m; a 5.612, b 5.828, c 10.867, α 90.0, β 93.2, γ 90.0
Rb 2e 0.771 0.250 0.503
Rb 2e 0.274 0.250 0.877
Xe 2e 0.256 0.250 0.247
F 4f 0.169 0.466 0.106
F 4f 0.992 0.031 0.303
F 2e 0.725 0.750 0.556
F 2e 0.456 0.750 0.859
F 4f 0.537 0.484 0.695
Rb has 11 or 12 F at 2.82–3.17 Å; Xe has 8 F at 2.02–2.14 Å.

The relaxation of Rb2XeF8 on the coarser k-mesh, printed by the script:
step   energy/eV  volume/Å³  force/(eV/Å)  pressure/GPa  cycles
   1  -192.58969    360.324        0.4305         1.125      14
   2  -192.58436    353.157        0.5188          1.61      15
   3   -192.6431    355.875        0.1213         0.331      14
   4  -192.64741    356.418        0.1357        -0.192      14
   5    -192.649    354.838        0.0378        -0.048      15

VASP's OSZICAR for Rb2XeF8, on the final 4×4×2 k-mesh:
       N       E                     dE             d eps       ncg     rms          rms(c)
DAV:   1    -0.192804283617E+03   -0.19280E+03   -0.35890E+00  5280   0.130E+01    0.681E+00
DAV:   2    -0.192684672908E+03    0.11961E+00   -0.11178E+00  6624   0.120E+01    0.779E+00
DAV:   3    -0.192684170952E+03    0.50196E-03   -0.12394E-01  6928   0.236E+00    0.381E+00
DAV:   4    -0.192670821732E+03    0.13349E-01   -0.37776E-02  7384   0.110E+00    0.310E+00
DAV:   5    -0.192658934858E+03    0.11887E-01   -0.43793E-02  6992   0.193E+00    0.236E+00
DAV:   6    -0.192657357655E+03    0.15772E-02   -0.12421E-02  6240   0.116E+00    0.128E+00
DAV:   7    -0.192655863843E+03    0.14938E-02   -0.44099E-03  6400   0.525E-01    0.395E-01
DAV:   8    -0.192655779237E+03    0.84606E-04   -0.24080E-03  6704   0.359E-01    0.647E-01
DAV:   9    -0.192655785340E+03   -0.61024E-05   -0.41524E-04  7416   0.106E-01    0.559E-01
DAV:  10    -0.192655820096E+03   -0.34756E-04   -0.13921E-04  5696   0.521E-02    0.779E-01
DAV:  11    -0.192655791889E+03    0.28207E-04   -0.57413E-05  4080   0.811E-02    0.357E-01
DAV:  12    -0.192655792891E+03   -0.10023E-05   -0.82448E-05  5848   0.505E-02    0.400E-02
DAV:  13    -0.192655794034E+03   -0.11428E-05   -0.74667E-06  3080   0.271E-02
   1 F= -.19265579E+03 E0= -.19265579E+03  d E =-.193920E-18

RbXeF5, as DFT relaxed it:
Imm2; a 6.807, b 9.433, c 7.501, α 90.0, β 90.0, γ 90.0
Rb 4d 0.500 0.742 0.358
Xe 2b 0.500 0.000 0.899
Xe 2a 0.000 0.000 0.393
F 8e 0.177 0.368 0.546
F 4c 0.705 0.000 0.396
F 4d 0.500 0.826 0.742
F 4c 0.765 0.000 0.767
Rb has 9 F at 2.81–2.98 Å; Xe has 2 or 8 F at 2.01–2.06 Å.

The relaxation of RbXeF5 on the coarser k-mesh, printed by the script:
step   energy/eV  volume/Å³  force/(eV/Å)  pressure/GPa  cycles
   1  -127.04913    240.861        0.4409         1.449      10
   2  -127.03988    236.075        0.4581         2.064      11
   3  -127.08382    241.302        0.1441         0.163      10
   4  -127.08131    240.065        0.1015         0.006      14
   5  -127.08717    240.784        0.0334        -0.043      17
   6  -127.08773    240.825        0.0206        -0.032      15
   7  -127.08783    240.824        0.0044        -0.006      16

VASP's OSZICAR for RbXeF5, on the final 4×4×4 k-mesh:
       N       E                     dE             d eps       ncg     rms          rms(c)
DAV:   1    -0.127132192775E+03   -0.12713E+03   -0.19810E+00  3368   0.102E+01    0.102E+01
DAV:   2    -0.127084474553E+03    0.47718E-01   -0.35624E-01  4176   0.569E+00    0.140E+00
DAV:   3    -0.127087082966E+03   -0.26084E-02   -0.37525E-02  4688   0.114E+00    0.285E+00
DAV:   4    -0.127087393712E+03   -0.31075E-03   -0.36373E-03  4528   0.351E-01    0.313E+00
DAV:   5    -0.127087630730E+03   -0.23702E-03   -0.15998E-03  4392   0.307E-01    0.551E-01
DAV:   6    -0.127087520152E+03    0.11058E-03   -0.45021E-04  4112   0.245E-01    0.673E-01
DAV:   7    -0.127087512276E+03    0.78758E-05   -0.16280E-04  4464   0.698E-02    0.179E-01
DAV:   8    -0.127087512607E+03   -0.33115E-06   -0.12465E-05  2744   0.348E-02
   1 F= -.12708751E+03 E0= -.12708751E+03  d E =-.245615E-26

Rb2XeF6, as DFT relaxed it:
P-1; a 4.116, b 7.890, c 10.378, α 76.9, β 85.6, γ 87.3
Rb 2i 0.157 0.399 0.321
Rb 2i 0.200 0.722 0.998
Xe 2i 0.445 0.900 0.323
F 2i 0.315 0.469 0.857
F 2i 0.316 0.869 0.719
F 2i 0.105 0.765 0.259
F 2i 0.618 0.330 0.541
F 2i 0.755 0.892 0.467
F 2i 0.306 0.044 0.141
Rb has 7 or 9 F at 2.73–3.06 Å; Xe has 5 F at 2.03–2.08 Å.

The relaxation of Rb2XeF6 on the coarser k-mesh, printed by the script:
step   energy/eV  volume/Å³  force/(eV/Å)  pressure/GPa  cycles
   1  -175.84699    326.506        0.2986         0.922      15
   2  -175.83417    320.007        0.2852         1.485      14
   3  -175.85067    330.451        0.1335        -0.123      14
   4  -175.87419    327.024         0.063        -0.035      12
   5  -175.87502    326.738        0.0371          0.06      15
   6   -175.8763    326.707          0.04         0.077      14
   7  -175.87688     327.15        0.0114        -0.004      14

VASP's OSZICAR for Rb2XeF6, on the final 6×3×3 k-mesh:
       N       E                     dE             d eps       ncg     rms          rms(c)
DAV:   1    -0.176286625844E+03   -0.17629E+03   -0.59127E+00  7800   0.196E+01    0.998E+00
DAV:   2    -0.176067524076E+03    0.21910E+00   -0.13716E+00  8536   0.133E+01    0.387E+00
DAV:   3    -0.175993158001E+03    0.74366E-01   -0.19786E-01  8296   0.347E+00    0.188E+00
DAV:   4    -0.175912529996E+03    0.80628E-01   -0.10178E-01  8520   0.201E+00    0.396E+00
DAV:   5    -0.175883711074E+03    0.28819E-01   -0.56734E-02  9200   0.238E+00    0.320E+00
DAV:   6    -0.175879275977E+03    0.44351E-02   -0.21931E-02  8024   0.901E-01    0.109E+00
DAV:   7    -0.175875112045E+03    0.41639E-02   -0.10089E-02  8120   0.108E+00    0.905E-01
DAV:   8    -0.175874415528E+03    0.69652E-03   -0.24829E-03  7576   0.335E-01    0.572E-01
DAV:   9    -0.175874213314E+03    0.20221E-03   -0.15064E-03  7640   0.239E-01    0.434E-01
DAV:  10    -0.175874177040E+03    0.36273E-04   -0.53940E-04  8968   0.145E-01    0.272E-01
DAV:  11    -0.175874181092E+03   -0.40515E-05   -0.88223E-05  8808   0.639E-02    0.645E-02
DAV:  12    -0.175874186876E+03   -0.57841E-05   -0.12318E-05  4248   0.353E-02    0.452E-02
DAV:  13    -0.175874188124E+03   -0.12478E-05   -0.79234E-06  4152   0.224E-02
   1 F= -.17587419E+03 E0= -.17587419E+03  d E =-.417737E-32

Rb3XeF7, as DFT relaxed it:
P21; a 3.984, b 13.037, c 8.117, α 90.0, β 95.1, γ 90.0
Rb 2a 0.267 0.737 0.501
Rb 2a 0.290 0.976 0.724
Rb 2a 0.709 0.999 0.278
Xe 2a 0.879 0.738 0.024
F 2a 0.490 0.738 0.844
F 2a 0.770 0.595 0.548
F 2a 0.770 0.879 0.550
F 2a 0.196 0.645 0.174
F 2a 0.193 0.830 0.176
F 2a 0.770 0.887 0.967
F 2a 0.772 0.589 0.966
Rb has 7 or 8 F at 2.69–3.21 Å; Xe has 5 F at 2.03–2.07 Å.

The relaxation of Rb3XeF7 on the coarser k-mesh, printed by the script:
step   energy/eV  volume/Å³  force/(eV/Å)  pressure/GPa  cycles
   1  -224.58043    420.297        0.3602         0.734      20
   2   -224.5706    428.752        0.4332         0.282      13
   3  -224.56723    416.049        0.1791         0.326      17
   4  -224.57117    425.175        0.5634        -0.643      20
   5  -224.60438    418.521        0.2385        -0.092      18
   6  -224.60941    421.296        0.1717        -0.134      13
   7   -224.5983    420.876        0.1062         0.044      17
   8  -224.61149    419.215        0.1178         0.092      19
   9  -224.61331     419.88        0.0203         0.017      16

VASP's OSZICAR for Rb3XeF7, on the final 6×3×2 k-mesh:
       N       E                     dE             d eps       ncg     rms          rms(c)
DAV:   1    -0.224712479499E+03   -0.22471E+03   -0.49430E+00  6248   0.144E+01    0.744E+00
DAV:   2    -0.224684818319E+03    0.27661E-01   -0.90561E-01  7664   0.643E+00    0.879E+00
DAV:   3    -0.224667623005E+03    0.17195E-01   -0.88900E-02  8240   0.160E+00    0.387E+00
DAV:   4    -0.224665051326E+03    0.25717E-02   -0.10072E-02  8456   0.472E-01    0.259E+00
DAV:   5    -0.224660278688E+03    0.47726E-02   -0.18017E-03  7824   0.284E-01    0.271E+00
DAV:   6    -0.224638422778E+03    0.21856E-01   -0.16016E-01  7784   0.216E+00    0.343E+01
DAV:   7    -0.224640379765E+03   -0.19570E-02   -0.21132E-02  6376   0.777E-01    0.362E+01
DAV:   8    -0.224627969856E+03    0.12410E-01   -0.32229E-02  7712   0.780E-01    0.227E+01
DAV:   9    -0.224616694252E+03    0.11276E-01   -0.36546E-02  8080   0.105E+00    0.101E+01
DAV:  10    -0.224615563583E+03    0.11307E-02   -0.45110E-03  7568   0.357E-01    0.842E+00
DAV:  11    -0.224614125282E+03    0.14383E-02   -0.57450E-03  8384   0.299E-01    0.362E+00
DAV:  12    -0.224613963467E+03    0.16181E-03   -0.21057E-03  8160   0.224E-01    0.604E-01
DAV:  13    -0.224614214842E+03   -0.25137E-03   -0.11982E-03  8232   0.131E-01    0.194E+00
DAV:  14    -0.224614086840E+03    0.12800E-03   -0.18452E-04  7160   0.104E-01    0.175E+00
DAV:  15    -0.224613964994E+03    0.12185E-03   -0.67120E-04  7528   0.158E-01    0.484E-01
DAV:  16    -0.224613972577E+03   -0.75826E-05   -0.15340E-04  5680   0.620E-02    0.146E-01
DAV:  17    -0.224613971238E+03    0.13388E-05   -0.33466E-05  4544   0.287E-02
   1 F= -.22461397E+03 E0= -.22461397E+03  d E =-.742859E-18

RbXe2F9, as DFT relaxed it:
Cc; a 22.729, b 6.506, c 12.616, α 90.0, β 122.6, γ 90.0
Rb 4a 0.050 0.016 0.684
Rb 4a 0.900 0.484 0.571
Xe 4a 0.225 0.504 0.877
Xe 4a 0.053 0.472 0.443
Xe 4a 0.897 0.972 0.311
Xe 4a 0.225 0.999 0.627
F 4a 0.231 0.697 0.635
F 4a 0.186 0.000 0.733
F 4a 0.161 0.293 0.872
F 4a 0.158 0.714 0.862
F 4a 0.069 0.164 0.477
F 4a 0.077 0.751 0.529
F 4a 0.873 0.251 0.226
F 4a 0.013 0.324 0.274
F 4a 0.090 0.425 0.629
F 4a 0.935 0.193 0.451
F 4a 0.860 0.925 0.126
F 4a 0.015 0.693 0.303
F 4a 0.764 0.501 0.521
F 4a 0.881 0.665 0.277
F 4a 0.791 0.787 0.391
F 4a 0.789 0.207 0.384
F 4a 0.937 0.824 0.480
F 4a 0.219 0.301 0.619
Rb has 10 F at 2.77–3.02 Å; Xe has 4 or 5 F at 1.96–2.07 Å.

The relaxation of RbXe2F9 on the coarser k-mesh, printed by the script:
step   energy/eV  volume/Å³  force/(eV/Å)  pressure/GPa  cycles
   1  -406.75158    785.531        0.5714         1.543      25
   2   -406.7243    769.915        0.5534         2.061      16
   3  -406.84416    785.242        0.2429         0.506      14
   4  -406.81063    793.692        0.2453        -0.755      14
   5  -406.83213    782.523        0.2292        -0.259      15
   6  -406.87777    790.262        0.1362        -0.226      12
   7  -406.85255     787.39        0.1395         -0.34      16
   8  -406.89021      788.2        0.1013        -0.097      14
   9  -406.89922    785.395        0.0991        -0.013      12
  10  -406.90581    786.814        0.1012        -0.087      12
  11  -406.90589    788.472        0.0529        -0.184      12
  12  -406.91002    786.185        0.0264        -0.062      12

VASP's OSZICAR for RbXe2F9, on the final 4×3×2 k-mesh:
       N       E                     dE             d eps       ncg     rms          rms(c)
DAV:   1    -0.407384705712E+03   -0.40738E+03   -0.91670E+00 10928   0.236E+01    0.107E+01
DAV:   2    -0.407161638180E+03    0.22307E+00   -0.43333E+00 10000   0.145E+01    0.284E+00
DAV:   3    -0.407081103574E+03    0.80535E-01   -0.38673E-01 10560   0.329E+00    0.214E+00
DAV:   4    -0.406989142760E+03    0.91961E-01   -0.13556E-01 11024   0.227E+00    0.448E+00
DAV:   5    -0.406965833576E+03    0.23309E-01   -0.65377E-02 10248   0.146E+00    0.281E+00
DAV:   6    -0.406954030135E+03    0.11803E-01   -0.37324E-02 10008   0.108E+00    0.289E+00
DAV:   7    -0.406941049440E+03    0.12981E-01   -0.21640E-02 10448   0.124E+00    0.204E+00
DAV:   8    -0.406940881660E+03    0.16778E-03   -0.96329E-03 10152   0.402E-01    0.843E-01
DAV:   9    -0.406939127056E+03    0.17546E-02   -0.32495E-03 10696   0.344E-01    0.905E-01
DAV:  10    -0.406939264843E+03   -0.13779E-03   -0.27349E-03 11256   0.225E-01    0.195E+00
DAV:  11    -0.406939306071E+03   -0.41228E-04   -0.48242E-04  9800   0.120E-01    0.205E+00
DAV:  12    -0.406939247622E+03    0.58449E-04   -0.10730E-04  7168   0.564E-02    0.146E+00
DAV:  13    -0.406939217507E+03    0.30115E-04   -0.44898E-04 10432   0.793E-02    0.138E-01
DAV:  14    -0.406939213486E+03    0.40213E-05   -0.33405E-05  5296   0.269E-02
   1 F= -.40693921E+03 E0= -.40693921E+03  d E =-.138022E-29

RbXeF7, as DFT relaxed it:
Pc; a 4.921, b 5.418, c 10.166, α 90.0, β 94.0, γ 90.0
Rb 2a 0.424 0.495 0.559
Xe 2a 0.006 0.953 0.320
F 2a 0.216 0.743 0.792
F 2a 0.888 0.335 0.923
F 2a 0.367 0.209 0.794
F 2a 0.771 0.125 0.180
F 2a 0.214 0.004 0.994
F 2a 0.749 0.133 0.422
F 2a 0.917 0.692 0.180
Rb has 12 F at 2.83–3.13 Å; Xe has 7 F at 1.95–2.04 Å.

The relaxation of RbXeF7 on the coarser k-mesh, printed by the script:
step   energy/eV  volume/Å³  force/(eV/Å)  pressure/GPa  cycles
   1  -141.83328    269.629        0.5585         2.316      10
   2  -141.82565    275.056        0.5894          1.84      12
   3  -141.89368    271.019        0.1327         0.237      13
   4  -141.88022    269.241        0.1636         -0.35      14
   5  -141.90157    270.265         0.103        -0.022      12
   6  -141.90132    270.991        0.0294        -0.123      14
   7  -141.90245    270.375        0.0144        -0.038      17

VASP's OSZICAR for RbXeF7, on the final 5×4×3 k-mesh:
       N       E                     dE             d eps       ncg     rms          rms(c)
DAV:   1    -0.141963741200E+03   -0.14196E+03   -0.23510E+00  6024   0.989E+00    0.846E+00
DAV:   2    -0.141900352523E+03    0.63389E-01   -0.46455E-01  7128   0.531E+00    0.347E+00
DAV:   3    -0.141901741598E+03   -0.13891E-02   -0.42300E-02  7992   0.115E+00    0.154E+00
DAV:   4    -0.141902201124E+03   -0.45953E-03   -0.76487E-03  7456   0.383E-01    0.378E+00
DAV:   5    -0.141902535315E+03   -0.33419E-03   -0.32173E-03  7544   0.324E-01    0.105E+00
DAV:   6    -0.141902578340E+03   -0.43025E-04   -0.69386E-04  6576   0.245E-01    0.187E+00
DAV:   7    -0.141902509660E+03    0.68680E-04   -0.59988E-04  8056   0.981E-02    0.433E-01
DAV:   8    -0.141902508571E+03    0.10886E-05   -0.64656E-05  6048   0.457E-02    0.740E-02
DAV:   9    -0.141902510893E+03   -0.23216E-05   -0.26101E-05  4000   0.231E-02
   1 F= -.14190251E+03 E0= -.14190251E+03  d E =-.342449E-23

Rb3XeF9, as DFT relaxed it:
Pmc21; a 5.857, b 8.628, c 8.676, α 90.0, β 90.0, γ 90.0
Rb 2b 0.500 0.211 0.489
Rb 2a 0.000 0.414 0.733
Rb 2a 0.000 0.047 0.237
Xe 2b 0.500 0.706 0.529
F 4c 0.286 0.684 0.714
F 2a 0.000 0.181 0.526
F 4c 0.289 0.478 0.989
F 4c 0.772 0.175 0.948
F 2b 0.500 0.921 0.641
F 2b 0.500 0.679 0.293
Rb has 9 to 11 F at 2.69–3.22 Å; Xe has 8 F at 2.02–2.10 Å.

The relaxation of Rb3XeF9 on the coarser k-mesh, printed by the script:
step   energy/eV  volume/Å³  force/(eV/Å)  pressure/GPa  cycles
   1  -241.53804    440.949        0.3471         1.007      12
   2  -241.52572    432.188        0.3634         1.548      15
   3  -241.58543    439.222         0.097         0.172       5
   4  -241.58748    438.368        0.0207         0.029      19

VASP's OSZICAR for Rb3XeF9, on the final 4×3×3 k-mesh:
       N       E                     dE             d eps       ncg     rms          rms(c)
DAV:   1    -0.241686732050E+03   -0.24169E+03   -0.43671E+00  3984   0.106E+01    0.115E+01
DAV:   2    -0.241608362040E+03    0.78370E-01   -0.87579E-01  5248   0.695E+00    0.410E+00
DAV:   3    -0.241601581977E+03    0.67801E-02   -0.96698E-02  5976   0.171E+00    0.257E+00
DAV:   4    -0.241596747392E+03    0.48346E-02   -0.18587E-02  5784   0.677E-01    0.397E+00
DAV:   5    -0.241595349659E+03    0.13977E-02   -0.73984E-03  5704   0.713E-01    0.185E+00
DAV:   6    -0.241594388916E+03    0.96074E-03   -0.27093E-03  5064   0.420E-01    0.399E-01
DAV:   7    -0.241594353495E+03    0.35421E-04   -0.90064E-04  5640   0.153E-01    0.541E-01
DAV:   8    -0.241594352649E+03    0.84610E-06   -0.12861E-04  4632   0.654E-02    0.710E-01
DAV:   9    -0.241594280276E+03    0.72373E-04   -0.56919E-04  4640   0.160E-01    0.600E-01
DAV:  10    -0.241594279057E+03    0.12190E-05   -0.49987E-05  3736   0.779E-02
   1 F= -.24159428E+03 E0= -.24159428E+03  d E =-.737777E-12

RbXe3F7, as DFT relaxed it:
Ama2; a 9.637, b 9.716, c 10.448, α 90.0, β 90.0, γ 90.0
Rb 4a 0.000 0.000 0.922
Xe 4b 0.250 0.781 0.649
Xe 4a 0.000 0.000 0.392
Xe 4b 0.250 0.252 0.643
F 8c 0.451 0.311 0.614
F 4b 0.250 0.839 0.835
F 4b 0.750 0.282 0.464
F 4b 0.250 0.953 0.079
F 8c 0.125 0.096 0.701
Rb has 10 F at 2.76–3.24 Å; Xe has 2 to 12 F at 2.02–4.13 Å.

The relaxation of RbXe3F7 on the coarser k-mesh, printed by the script:
step   energy/eV  volume/Å³  force/(eV/Å)  pressure/GPa  cycles
   1  -235.27129    488.148        0.3427         0.968      12
   2  -235.26443    497.972        0.3534         0.673      12
   3  -235.29686    492.077        0.1544         0.055      16
   4  -235.31321    489.705        0.0802        -0.353      10
   5  -235.31392    483.614        0.0419         0.168      13
   6  -235.31783    487.098         0.039         0.167      19
   7  -235.31944    489.132        0.0188         0.027      15

VASP's OSZICAR for RbXe3F7, on the final 3×3×3 k-mesh:
       N       E                     dE             d eps       ncg     rms          rms(c)
DAV:   1    -0.235397405092E+03   -0.23540E+03   -0.40707E+00  2560   0.101E+01    0.801E+00
DAV:   2    -0.235337305382E+03    0.60100E-01   -0.53932E-01  2920   0.596E+00    0.229E+00
DAV:   3    -0.235330784652E+03    0.65207E-02   -0.56555E-02  3008   0.111E+00    0.138E+00
DAV:   4    -0.235324231467E+03    0.65532E-02   -0.14372E-02  3192   0.614E-01    0.298E+00
DAV:   5    -0.235321080211E+03    0.31513E-02   -0.11543E-02  2840   0.754E-01    0.253E-01
DAV:   6    -0.235320328312E+03    0.75190E-03   -0.34372E-03  2968   0.592E-01    0.427E-01
DAV:   7    -0.235320107860E+03    0.22045E-03   -0.83244E-04  2952   0.164E-01    0.367E-01
DAV:   8    -0.235320065803E+03    0.42057E-04   -0.28667E-04  3304   0.109E-01    0.438E-01
DAV:   9    -0.235320037916E+03    0.27886E-04   -0.87702E-05  2752   0.981E-02    0.237E-01
DAV:  10    -0.235320041779E+03   -0.38633E-05   -0.33107E-05  1928   0.289E-02
   1 F= -.23532004E+03 E0= -.23532004E+03  d E =-.579535E-24

Rb3XeF5, as DFT relaxed it:
P-1; a 3.905, b 12.144, c 25.065, α 100.7, β 90.3, γ 90.7
Rb 2i 0.754 0.438 0.056
Rb 2i 0.261 0.314 0.169
Rb 2i 0.767 0.524 0.279
Rb 2i 0.754 0.105 0.057
Rb 2i 0.262 0.982 0.172
Rb 2i 0.747 0.194 0.284
Rb 2i 0.216 0.146 0.717
Rb 2i 0.736 0.352 0.831
Rb 2i 0.246 0.227 0.943
Xe 2i 0.225 0.404 0.422
Xe 2i 0.490 0.056 0.414
Xe 2i 0.150 0.259 0.567
F 2i 0.185 0.251 0.375
F 2i 0.762 0.481 0.168
F 2i 0.261 0.362 0.282
F 2i 0.259 0.555 0.471
F 2i 0.254 0.271 0.056
F 2i 0.330 0.902 0.377
F 2i 0.762 0.148 0.171
F 2i 0.268 0.026 0.286
F 2i 0.656 0.208 0.454
F 2i 0.254 0.939 0.057
F 2i 0.237 0.184 0.829
F 2i 0.273 0.413 0.608
F 2i 0.728 0.311 0.718
F 2i 0.746 0.394 0.943
F 2i 0.036 0.104 0.527
Rb has 6 or 7 F at 2.74–3.17 Å; Xe has 2 F at 2.00–2.02 Å.

The relaxation of Rb3XeF5 on the coarser k-mesh, printed by the script:
step   energy/eV  volume/Å³  force/(eV/Å)  pressure/GPa  cycles
   1  -625.12214   1171.352        0.4268         0.422       5
   2  -625.09341   1148.125        0.4306         0.918      21
   3  -625.17063   1170.595        0.1219        -0.043      15
   4  -625.14221    1161.31        0.2238         -0.01      31
   5  -625.18217   1165.164        0.0743         0.043       5
   6  -625.18445   1166.394        0.0702         0.018      23
   7  -625.18994    1167.82        0.0189         0.014      19

VASP's OSZICAR for Rb3XeF5, on the final 6×2×1 k-mesh:
       N       E                     dE             d eps       ncg     rms          rms(c)
DAV:   1    -0.625223025280E+03   -0.62522E+03   -0.23300E-04  5260   0.469E-02    0.271E-01
DAV:   2    -0.625223024349E+03    0.93044E-06   -0.98641E-06  3610   0.207E-02    0.259E-01
DAV:   3    -0.625223037501E+03   -0.13152E-04   -0.34606E-05  4240   0.559E-02    0.384E-02
DAV:   4    -0.625223034428E+03    0.30731E-05   -0.14931E-05  3550   0.249E-02    0.216E-02
DAV:   5    -0.625223026416E+03    0.80122E-05   -0.46964E-06  3530   0.313E-02
   1 F= -.62522303E+03 E0= -.62522303E+03  d E =-.310833E-30
